# A shear to the peak of the stress for S12: Sr4Cu8Si5Se3O24

Its self-consistent runs, the preliminary ones and those for corrections included. Energies and band edges depend on the cutoff and k-points, and different programs and functionals share no zero. A gap that is reported also takes in k-points off these meshes
| Program | Functional | Cutoff (eV) | Cell | Å³/atom | k-points | Energy (eV) | Band edges on its mesh (eV) | Pressure (GPa) | Largest force (eV/Å) |
| --- | --- | --- | --- | --- | --- | --- | --- | --- | --- |
| Our DFT code | r2scan+rvv10 | 500 | Sr4Cu8Si5Se3O24 | 13.536 | 10 | −100541.04686 | 8.4319 10.4134 | −0.001 | 0.0124 |
| Our DFT code | r2scan+rvv10 | 500 | Sr4Cu8Si5Se3O24 | 13.536 | 42 | −100541.04678 | 8.4423 10.3675 | −0.001 | 0.0124 |
| Our DFT code | r2scan+rvv10 | 500 | Sr4Cu8Si5Se3O24 | 13.536 | 18 | −100541.04001 | 8.4424 10.4068 | −0.083 | 0.0031 |
| Our DFT code | r2scan+rvv10 | 500 | Sr4Cu8Si5Se3O24 | 13.672 | 18 | −100541.01589 | 8.3065 10.2742 | −0.737 | 0.0023 |
| Our DFT code | r2scan+rvv10 | 500 | Sr4Cu8Si5Se3O24 | 13.672 | 18 | −100541.02304 | 8.2842 10.2777 | −0.657 | 0.0021 |
| Our DFT code | r2scan+rvv10 | 500 | Sr4Cu8Si5Se3O24 | 13.672 | 18 | −100541.02073 | 8.3013 10.2799 | −0.603 | 0.0019 |
| Our DFT code | r2scan+rvv10 | 500 | Sr4Cu8Si5Se3O24 | 13.536 | 18 | −100541.03422 | 8.4670 10.4082 | −0.188 | 0.0016 |
| Our DFT code | r2scan+rvv10 | 500 | Sr4Cu8Si5Se3O24 | 13.536 | 18 | −100541.03399 | 8.4407 10.3989 | −0.121 | 0.0020 |
| Our DFT code | r2scan+rvv10 | 500 | Sr4Cu8Si5Se3O24 | 13.517 | 18 | −100541.04041 | 8.4626 10.4265 | 0.004 | 0.0013 |
| Our DFT code | r2scan+rvv10 | 500 | Sr4Cu8Si5Se3O24 | 13.518 | 18 | −100541.04042 | 8.4615 10.4256 | −0.001 | 0.0014 |
| Our DFT code | r2scan+rvv10 | 500 | Sr4Cu8Si5Se3O24 | 13.463 | 18 | −100540.94024 | 8.5473 10.4906 | 0.031 | 0.0011 |
| Our DFT code | r2scan+rvv10 | 500 | Sr4Cu8Si5Se3O24 | 13.472 | 18 | −100540.94040 | 8.5383 10.4835 | 0.004 | 0.0006 |
| Our DFT code | r2scan+rvv10 | 500 | Sr4Cu8Si5Se3O24 | 13.410 | 18 | −100540.62717 | 8.6992 10.5652 | 0.260 | 0.0017 |
| Our DFT code | r2scan+rvv10 | 500 | Sr4Cu8Si5Se3O24 | 13.486 | 18 | −100540.63309 | 8.6119 10.4959 | 0.017 | 0.0019 |
| Our DFT code | r2scan+rvv10 | 500 | Sr4Cu8Si5Se3O24 | 13.491 | 18 | −100540.63282 | 8.6078 10.4923 | 0.006 | 0.0024 |
| Our DFT code | r2scan+rvv10 | 500 | Sr4Cu8Si5Se3O24 | 13.509 | 18 | −100540.14819 | 8.6273 10.4833 | 0.046 | 0.0014 |
| Our DFT code | r2scan+rvv10 | 500 | Sr4Cu8Si5Se3O24 | 13.521 | 18 | −100540.14773 | 8.6080 10.4720 | 0.016 | 0.0020 |
| Our DFT code | r2scan+rvv10 | 500 | Sr4Cu8Si5Se3O24 | 13.524 | 18 | −100540.14757 | 8.6033 10.4689 | 0.006 | 0.0021 |
| Our DFT code | r2scan+rvv10 | 500 | Sr4Cu8Si5Se3O24 | 13.557 | 18 | −100539.50265 | 8.5908 10.4221 | −0.114 | 0.0081 |
| Our DFT code | r2scan+rvv10 | 500 | Sr4Cu8Si5Se3O24 | 13.523 | 18 | −100539.49820 | 8.6306 10.4521 | −0.024 | 0.0070 |
| Our DFT code | r2scan+rvv10 | 500 | Sr4Cu8Si5Se3O24 | 13.513 | 18 | −100539.49557 | 8.6416 10.4612 | 0.009 | 0.0068 |
| Our DFT code | r2scan+rvv10 | 500 | Sr4Cu8Si5Se3O24 | 13.500 | 18 | −100539.21316 | 8.5806 10.3953 | −0.215 | 0.0067 |
| Our DFT code | r2scan+rvv10 | 500 | Sr4Cu8Si5Se3O24 | 13.533 | 18 | −100539.24666 | 8.5579 10.3870 | −0.104 | 0.0074 |
| Our DFT code | r2scan+rvv10 | 500 | Sr4Cu8Si5Se3O24 | 13.550 | 18 | −100539.25798 | 8.5285 10.3867 | 0.043 | 0.0123 |
| Our DFT code | r2scan+rvv10 | 500 | Sr4Cu8Si5Se3O24 | 13.549 | 18 | −100539.25642 | 8.5334 10.3855 | −0.014 | 0.0055 |
| Our DFT code | r2scan+rvv10 | 500 | Sr4Cu8Si5Se3O24 | 13.543 | 18 | −100539.25682 | 8.5400 10.3906 | −0.007 | 0.0067 |
| Our DFT code | r2scan+rvv10 | 500 | Sr4Cu8Si5Se3O24 | 13.519 | 18 | −100539.84122 | 8.6168 10.4672 | −0.005 | 0.0042 |
| Our DFT code | r2scan+rvv10 | 500 | Sr4Cu8Si5Se3O24 | 13.529 | 18 | −100539.54084 | 8.5629 10.3999 | −0.220 | 0.0050 |
| Our DFT code | r2scan+rvv10 | 500 | Sr4Cu8Si5Se3O24 | 13.508 | 18 | −100539.53996 | 8.5766 10.4352 | −0.063 | 0.0081 |
| Our DFT code | r2scan+rvv10 | 500 | Sr4Cu8Si5Se3O24 | 13.504 | 18 | −100539.54039 | 8.5750 10.4498 | 0.027 | 0.0095 |
| Our DFT code | r2scan+rvv10 | 500 | Sr4Cu8Si5Se3O24 | 13.505 | 18 | −100539.54074 | 8.5768 10.4454 | −0.006 | 0.0062 |
| Our DFT code | r2scan+rvv10 | 500 | Sr4Cu8Si5Se3O24 | 13.516 | 18 | −100539.67354 | 8.6314 10.4629 | −0.015 | 0.0054 |
| Our DFT code | r2scan+rvv10 | 500 | Sr4Cu8Si5Se3O24 | 13.509 | 18 | −100539.30709 | 8.6585 10.4561 | 0.005 | 0.0070 |
